# More states and competing phases in DFT: K3Na7Li8Si6O3F36

DFT here is VASP in r²SCAN+rVV10.

S2, as DFT relaxed it:
P1; a 7.453, b 10.503, c 10.744, α 118.1, β 97.2, γ 92.6
K 0.503 0.354 0.599
K 0.715 0.756 0.759
K 0.461 0.639 0.377
Na 0.146 0.310 0.255
Na 0.665 0.352 0.055
Na 0.454 0.083 0.729
Na 0.573 0.771 0.134
Na 0.272 0.611 0.871
Na 0.949 0.643 0.331
Na 0.980 0.288 0.665
Li 0.118 0.733 0.118
Li 0.078 0.952 0.062
Li 0.802 0.092 0.334
Li 0.991 0.087 0.875
Li 0.395 0.019 0.199
Li 0.348 0.134 0.992
Li 0.722 0.076 0.068
Li 0.123 0.872 0.644
Si 0.160 0.574 0.572
Si 0.773 0.395 0.385
Si 0.764 0.966 0.535
Si 0.177 0.434 0.025
Si 0.807 0.552 0.938
Si 0.123 0.007 0.413
O 0.025 0.531 0.987
O 0.917 0.031 0.468
O 0.983 0.484 0.438
F 0.357 0.663 0.700
F 0.347 0.346 0.066
F 0.608 0.899 0.604
F 0.322 0.989 0.346
F 0.589 0.595 0.900
F 0.562 0.298 0.318
F 0.752 0.587 0.102
F 0.195 0.186 0.515
F 0.649 0.847 0.368
F 0.230 0.360 0.857
F 0.305 0.468 0.465
F 0.714 0.482 0.285
F 0.343 0.582 0.085
F 0.716 0.376 0.868
F 0.630 0.099 0.555
F 0.685 0.522 0.521
F 0.199 0.698 0.512
F 0.222 0.972 0.543
F 0.252 0.110 0.124
F 0.265 0.827 0.058
F 0.576 0.122 0.950
F 0.898 0.993 0.962
F 0.209 0.028 0.817
F 0.631 0.994 0.172
F 0.888 0.830 0.532
F 0.024 0.290 0.985
F 0.876 0.736 0.009
F 0.030 0.033 0.269
F 0.146 0.465 0.648
F 0.841 0.257 0.230
F 0.067 0.821 0.301
F 0.871 0.077 0.708
F 0.838 0.517 0.774
F 0.814 0.292 0.469
F 0.045 0.698 0.691
F 0.143 0.503 0.200
K has 8 or 10 F at 2.50–3.02 Å; Na has 5 to 7 O/F at 2.15–2.66 Å; Li has 4 O/F at 1.78–2.06 Å; Si has 6 O/F at 1.67–1.77 Å.

The relaxation of S2 on the coarser k-mesh, printed by the script:
step   energy/eV  volume/Å³  force/(eV/Å)  pressure/GPa  cycles
   1  -454.86649    740.943        0.4005         0.895      10
   2  -454.87377    726.479        0.4094         1.665      12
   3     -454.96    730.935        0.0466         -0.01      11
   4  -454.96044    731.715        0.0471        -0.119      13
   5  -454.96625    731.024        0.0323        -0.061      14

VASP's OSZICAR for S2, on the final 3×3×3 k-mesh:
       N       E                     dE             d eps       ncg     rms          rms(c)
DAV:   1    -0.455104564389E+03   -0.45510E+03   -0.98168E+00 10350   0.145E+01    0.557E+00
DAV:   2    -0.454991786694E+03    0.11278E+00   -0.89187E-01 11550   0.559E+00    0.453E+00
DAV:   3    -0.454969784763E+03    0.22002E-01   -0.17970E-01 11955   0.195E+00    0.197E+00
DAV:   4    -0.454967293996E+03    0.24908E-02   -0.20039E-02 12780   0.824E-01    0.495E-01
DAV:   5    -0.454966282829E+03    0.10112E-02   -0.40259E-03 12345   0.275E-01    0.149E-01
DAV:   6    -0.454965983915E+03    0.29891E-03   -0.84647E-04 12510   0.144E-01    0.122E-01
DAV:   7    -0.454965692636E+03    0.29128E-03   -0.23586E-04 11385   0.101E-01    0.221E-02
DAV:   8    -0.454965535207E+03    0.15743E-03   -0.11170E-04 10590   0.843E-02    0.269E-02
DAV:   9    -0.454965508638E+03    0.26569E-04   -0.12126E-04 10290   0.506E-02    0.123E-02
DAV:  10    -0.454965511839E+03   -0.32020E-05   -0.31355E-05  6180   0.353E-02
   1 F= -.45496551E+03 E0= -.45496551E+03  d E =-.340254E-26

S3, as DFT relaxed it:
P1; a 7.700, b 10.492, c 10.532, α 117.2, β 91.6, γ 98.4
K 0.491 0.418 0.659
K 0.537 0.634 0.367
K 0.550 0.246 0.881
Na 0.192 0.241 0.280
Na 0.864 0.746 0.727
Na 0.217 0.943 0.654
Na 0.230 0.845 0.187
Na 0.653 0.120 0.388
Na 0.055 0.652 0.344
Na 0.998 0.321 0.711
Li 0.833 0.876 0.244
Li 0.826 0.027 0.053
Li 0.203 0.634 0.895
Li 0.012 0.140 0.934
Li 0.586 0.811 0.013
Li 0.244 0.931 0.938
Li 0.542 0.878 0.777
Li 0.852 0.356 0.145
Si 0.822 0.429 0.440
Si 0.213 0.608 0.598
Si 0.225 0.461 0.038
Si 0.844 0.975 0.590
Si 0.191 0.076 0.470
Si 0.876 0.586 0.001
O 0.032 0.066 0.571
O 0.064 0.514 0.969
O 0.010 0.549 0.516
F 0.622 0.316 0.360
F 0.656 0.886 0.620
F 0.388 0.408 0.103
F 0.970 0.711 0.947
F 0.356 0.084 0.360
F 0.421 0.678 0.691
F 0.223 0.901 0.418
F 0.777 0.471 0.834
F 0.298 0.636 0.174
F 0.765 0.131 0.677
F 0.702 0.550 0.554
F 0.269 0.716 0.518
F 0.735 0.938 0.427
F 0.356 0.137 0.608
F 0.362 0.488 0.924
F 0.302 0.474 0.469
F 0.795 0.497 0.319
F 0.779 0.474 0.063
F 0.704 0.862 0.892
F 0.709 0.969 0.176
F 0.390 0.004 0.845
F 0.088 0.054 0.043
F 0.802 0.175 0.006
F 0.347 0.812 0.996
F 0.094 0.429 0.155
F 0.943 0.989 0.748
F 0.049 0.011 0.314
F 0.698 0.674 0.040
F 0.826 0.344 0.544
F 0.149 0.759 0.740
F 0.959 0.714 0.180
F 0.158 0.282 0.909
F 0.178 0.247 0.507
F 0.180 0.517 0.699
F 0.919 0.298 0.310
F 0.907 0.808 0.505
K has 7 to 10 F at 2.50–3.08 Å; Na has 5 to 8 O/F at 2.13–2.68 Å; Li has 4 O/F at 1.77–2.06 Å; Si has 6 O/F at 1.65–1.76 Å.

The relaxation of S3 on the coarser k-mesh, printed by the script:
step   energy/eV  volume/Å³  force/(eV/Å)  pressure/GPa  cycles
   1  -454.80356    754.056        0.3929         0.899      11
   2  -454.80827     739.07        0.4003         1.677      14
   3  -454.89506      743.9        0.0664        -0.019      14
   4   -454.8918     745.72         0.073        -0.196      11
   5  -454.89904    744.496        0.0222        -0.052      12

VASP's OSZICAR for S3, on the final 3×3×3 k-mesh:
       N       E                     dE             d eps       ncg     rms          rms(c)
DAV:   1    -0.455010209758E+03   -0.45501E+03   -0.97553E+00 10200   0.151E+01    0.545E+00
DAV:   2    -0.454925871392E+03    0.84338E-01   -0.94487E-01 11280   0.591E+00    0.451E+00
DAV:   3    -0.454903347122E+03    0.22524E-01   -0.15603E-01 11865   0.194E+00    0.206E+00
DAV:   4    -0.454900663731E+03    0.26834E-02   -0.16725E-02 12885   0.809E-01    0.432E-01
DAV:   5    -0.454900077240E+03    0.58649E-03   -0.48877E-03 12315   0.303E-01    0.176E-01
DAV:   6    -0.454899612519E+03    0.46472E-03   -0.79969E-04 11805   0.146E-01    0.920E-02
DAV:   7    -0.454899388918E+03    0.22360E-03   -0.21842E-04 12705   0.104E-01    0.244E-02
DAV:   8    -0.454899209231E+03    0.17969E-03   -0.43641E-05  7680   0.113E-01    0.243E-02
DAV:   9    -0.454899176251E+03    0.32980E-04   -0.25614E-04 11610   0.762E-02    0.256E-02
DAV:  10    -0.454899194213E+03   -0.17962E-04   -0.10847E-04  8910   0.538E-02
   1 F= -.45489919E+03 E0= -.45489919E+03  d E =-.226967E-14

S4, as DFT relaxed it:
P1; a 7.425, b 10.482, c 10.780, α 117.8, β 96.4, γ 92.8
K 0.506 0.362 0.615
K 0.721 0.754 0.766
K 0.462 0.643 0.372
Na 0.141 0.302 0.265
Na 0.672 0.347 0.063
Na 0.473 0.083 0.732
Na 0.528 0.786 0.141
Na 0.264 0.607 0.865
Na 0.951 0.637 0.321
Na 0.976 0.283 0.660
Li 0.096 0.729 0.112
Li 0.105 0.960 0.069
Li 0.815 0.084 0.335
Li 0.998 0.081 0.873
Li 0.441 0.094 0.246
Li 0.352 0.134 0.987
Li 0.732 0.069 0.068
Li 0.133 0.873 0.638
Si 0.161 0.572 0.569
Si 0.775 0.393 0.389
Si 0.777 0.964 0.534
Si 0.158 0.433 0.031
Si 0.782 0.550 0.951
Si 0.139 0.009 0.412
O 0.983 0.529 0.027
O 0.933 0.030 0.470
O 0.985 0.481 0.437
F 0.355 0.662 0.695
F 0.344 0.342 0.043
F 0.618 0.895 0.601
F 0.338 0.995 0.342
F 0.574 0.590 0.890
F 0.560 0.294 0.329
F 0.691 0.587 0.103
F 0.208 0.188 0.513
F 0.660 0.852 0.369
F 0.185 0.378 0.860
F 0.308 0.466 0.464
F 0.709 0.480 0.292
F 0.310 0.586 0.087
F 0.687 0.373 0.875
F 0.645 0.100 0.559
F 0.689 0.517 0.529
F 0.200 0.695 0.507
F 0.242 0.974 0.540
F 0.271 0.118 0.129
F 0.245 0.814 0.044
F 0.584 0.116 0.951
F 0.914 0.988 0.966
F 0.218 0.025 0.813
F 0.638 0.001 0.181
F 0.898 0.825 0.525
F 0.018 0.280 0.990
F 0.853 0.732 0.020
F 0.044 0.037 0.271
F 0.145 0.462 0.644
F 0.836 0.256 0.231
F 0.087 0.824 0.303
F 0.882 0.071 0.707
F 0.850 0.513 0.795
F 0.819 0.286 0.468
F 0.042 0.694 0.686
F 0.154 0.484 0.207
K has 7 to 10 F at 2.49–2.93 Å; Na has 5 to 7 O/F at 2.15–2.69 Å; Li has 4 O/F at 1.78–2.06 Å; Si has 6 O/F at 1.67–1.77 Å.

The relaxation of S4 on the coarser k-mesh, printed by the script:
step   energy/eV  volume/Å³  force/(eV/Å)  pressure/GPa  cycles
   1  -454.84764    740.999        0.3874         0.901      10
   2  -454.84729    726.274        0.3916         1.774      13
   3  -454.93419    732.574        0.0426         0.004      14
   4  -454.92794    732.502        0.1234        -0.089      13
   5  -454.93796      732.6        0.0283         -0.03      12

VASP's OSZICAR for S4, on the final 3×3×3 k-mesh:
       N       E                     dE             d eps       ncg     rms          rms(c)
DAV:   1    -0.455056574797E+03   -0.45506E+03   -0.96423E+00 10065   0.147E+01    0.547E+00
DAV:   2    -0.454964256494E+03    0.92318E-01   -0.83978E-01 11175   0.542E+00    0.447E+00
DAV:   3    -0.454942530783E+03    0.21726E-01   -0.17227E-01 12000   0.190E+00    0.192E+00
DAV:   4    -0.454940020921E+03    0.25099E-02   -0.17794E-02 12660   0.777E-01    0.437E-01
DAV:   5    -0.454939357924E+03    0.66300E-03   -0.35902E-03 12435   0.262E-01    0.151E-01
DAV:   6    -0.454938985458E+03    0.37247E-03   -0.63499E-04 11850   0.129E-01    0.992E-02
DAV:   7    -0.454938748328E+03    0.23713E-03   -0.21031E-04 11535   0.942E-02    0.209E-02
DAV:   8    -0.454938619720E+03    0.12861E-03   -0.91677E-05 10020   0.769E-02    0.246E-02
DAV:   9    -0.454938593886E+03    0.25834E-04   -0.11125E-04 10155   0.487E-02    0.143E-02
DAV:  10    -0.454938597988E+03   -0.41017E-05   -0.32108E-05  6195   0.340E-02
   1 F= -.45493860E+03 E0= -.45493860E+03  d E =-.432053E-43

S6, as DFT relaxed it:
P1; a 7.532, b 10.570, c 10.724, α 118.5, β 97.2, γ 94.6
K 0.519 0.329 0.579
K 0.696 0.736 0.758
K 0.487 0.633 0.383
Na 0.123 0.880 0.933
Na 0.162 0.291 0.274
Na 0.474 0.070 0.734
Na 0.575 0.779 0.142
Na 0.307 0.588 0.874
Na 0.976 0.632 0.312
Na 0.978 0.283 0.664
Li 0.128 0.741 0.116
Li 0.818 0.093 0.325
Li 0.002 0.086 0.877
Li 0.627 0.347 0.066
Li 0.400 0.016 0.193
Li 0.360 0.144 0.998
Li 0.734 0.075 0.061
Li 0.110 0.882 0.632
Si 0.158 0.587 0.583
Si 0.784 0.390 0.377
Si 0.778 0.962 0.532
Si 0.185 0.435 0.038
Si 0.816 0.549 0.960
Si 0.132 0.023 0.417
O 0.026 0.534 0.025
O 0.919 0.026 0.457
O 0.993 0.487 0.438
F 0.339 0.690 0.728
F 0.365 0.345 0.056
F 0.636 0.898 0.614
F 0.341 0.028 0.368
F 0.606 0.589 0.905
F 0.570 0.293 0.309
F 0.768 0.632 0.130
F 0.194 0.205 0.534
F 0.625 0.864 0.377
F 0.215 0.373 0.864
F 0.315 0.485 0.495
F 0.730 0.465 0.265
F 0.352 0.584 0.098
F 0.705 0.388 0.930
F 0.668 0.110 0.588
F 0.696 0.518 0.511
F 0.213 0.708 0.522
F 0.227 0.990 0.551
F 0.262 0.101 0.115
F 0.304 0.811 0.055
F 0.589 0.148 0.967
F 0.879 0.980 0.935
F 0.220 0.011 0.822
F 0.639 0.995 0.167
F 0.880 0.811 0.497
F 0.041 0.282 0.989
F 0.908 0.717 0.985
F 0.051 0.055 0.281
F 0.125 0.484 0.663
F 0.855 0.250 0.233
F 0.095 0.837 0.302
F 0.923 0.055 0.696
F 0.834 0.469 0.785
F 0.818 0.293 0.468
F 0.028 0.709 0.687
F 0.178 0.486 0.214
K has 7 or 8 F at 2.50–2.95 Å; Na has 5 to 8 O/F at 2.18–2.62 Å; Li has 4 O/F at 1.74–1.96 Å; Si has 6 O/F at 1.67–1.77 Å.

The relaxation of S6 on the coarser k-mesh, printed by the script:
step   energy/eV  volume/Å³  force/(eV/Å)  pressure/GPa  cycles
   1  -454.82569    742.954        0.3997         0.901      11
   2  -454.82973    728.192        0.4154         1.762      13
   3  -454.91015    733.097        0.0989        -0.062      11
   4  -454.90847     737.09        0.0742        -0.236      13
   5  -454.91857     734.95        0.0369         0.003      14

VASP's OSZICAR for S6, on the final 3×3×3 k-mesh:
       N       E                     dE             d eps       ncg     rms          rms(c)
DAV:   1    -0.455026901791E+03   -0.45503E+03   -0.94935E+00 10140   0.149E+01    0.539E+00
DAV:   2    -0.454944212526E+03    0.82689E-01   -0.84408E-01 11415   0.552E+00    0.443E+00
DAV:   3    -0.454922363103E+03    0.21849E-01   -0.16935E-01 11460   0.195E+00    0.189E+00
DAV:   4    -0.454920111274E+03    0.22518E-02   -0.19129E-02 12615   0.797E-01    0.433E-01
DAV:   5    -0.454919458638E+03    0.65264E-03   -0.36421E-03 12330   0.262E-01    0.156E-01
DAV:   6    -0.454919114864E+03    0.34377E-03   -0.66982E-04 12735   0.142E-01    0.961E-02
DAV:   7    -0.454918899343E+03    0.21552E-03   -0.20800E-04 11790   0.916E-02    0.202E-02
DAV:   8    -0.454918769027E+03    0.13032E-03   -0.68886E-05  9045   0.708E-02    0.236E-02
DAV:   9    -0.454918738927E+03    0.30099E-04   -0.10485E-04 10095   0.490E-02    0.128E-02
DAV:  10    -0.454918749315E+03   -0.10388E-04   -0.34803E-05  6105   0.330E-02
   1 F= -.45491875E+03 E0= -.45491875E+03  d E =-.890119E-35

S7, as DFT relaxed it:
P1; a 7.555, b 10.585, c 10.707, α 118.6, β 96.5, γ 96.1
K 0.517 0.328 0.578
K 0.689 0.736 0.753
K 0.483 0.620 0.368
Na 0.127 0.878 0.926
Na 0.161 0.288 0.277
Na 0.472 0.071 0.737
Na 0.552 0.777 0.146
Na 0.295 0.585 0.873
Na 0.973 0.641 0.313
Na 0.961 0.284 0.658
Li 0.109 0.746 0.115
Li 0.811 0.086 0.328
Li 0.014 0.092 0.884
Li 0.751 0.316 0.057
Li 0.395 0.018 0.193
Li 0.733 0.061 0.058
Li 0.374 0.153 0.007
Li 0.104 0.884 0.634
Si 0.152 0.590 0.583
Si 0.781 0.388 0.370
Si 0.773 0.961 0.537
Si 0.156 0.433 0.037
Si 0.798 0.553 0.964
Si 0.129 0.030 0.424
O 0.005 0.540 0.036
O 0.916 0.029 0.463
O 0.991 0.486 0.435
F 0.328 0.696 0.733
F 0.311 0.329 0.042
F 0.628 0.895 0.615
F 0.338 0.041 0.374
F 0.593 0.590 0.905
F 0.566 0.288 0.300
F 0.754 0.645 0.135
F 0.191 0.213 0.544
F 0.617 0.869 0.382
F 0.172 0.372 0.861
F 0.311 0.489 0.500
F 0.735 0.461 0.258
F 0.333 0.576 0.093
F 0.682 0.395 0.941
F 0.671 0.113 0.598
F 0.692 0.514 0.505
F 0.213 0.711 0.522
F 0.223 0.994 0.554
F 0.259 0.099 0.113
F 0.293 0.810 0.056
F 0.598 0.139 0.966
F 0.885 0.978 0.936
F 0.225 0.015 0.824
F 0.633 0.992 0.169
F 0.870 0.809 0.494
F 0.986 0.286 0.990
F 0.897 0.717 0.981
F 0.048 0.066 0.290
F 0.110 0.489 0.664
F 0.852 0.249 0.223
F 0.090 0.846 0.304
F 0.921 0.048 0.700
F 0.820 0.465 0.789
F 0.809 0.288 0.458
F 0.020 0.712 0.683
F 0.157 0.483 0.214
K has 7 to 9 F at 2.51–3.10 Å; Na has 5 to 8 O/F at 2.15–2.68 Å; Li has 4 or 6 O/F at 1.76–2.23 Å; Si has 6 O/F at 1.67–1.76 Å.

The relaxation of S7 on the coarser k-mesh, printed by the script:
step   energy/eV  volume/Å³  force/(eV/Å)  pressure/GPa  cycles
   1  -454.84599    741.684        0.4025         0.901      11
   2  -454.84647    726.948        0.4184         1.795      14
   3  -454.93414    732.788        0.0464         0.005      11
   4  -454.93049    735.594        0.0632        -0.205      11
   5   -454.9383    734.013        0.0236        -0.014      14

VASP's OSZICAR for S7, on the final 3×3×3 k-mesh:
       N       E                     dE             d eps       ncg     rms          rms(c)
DAV:   1    -0.455061384398E+03   -0.45506E+03   -0.96000E+00 10800   0.148E+01    0.551E+00
DAV:   2    -0.454963587281E+03    0.97797E-01   -0.86079E-01 11550   0.548E+00    0.445E+00
DAV:   3    -0.454942008743E+03    0.21579E-01   -0.17890E-01 11610   0.202E+00    0.187E+00
DAV:   4    -0.454939800476E+03    0.22083E-02   -0.22048E-02 12735   0.833E-01    0.458E-01
DAV:   5    -0.454939033169E+03    0.76731E-03   -0.35472E-03 12300   0.260E-01    0.147E-01
DAV:   6    -0.454938736066E+03    0.29710E-03   -0.74865E-04 13020   0.139E-01    0.106E-01
DAV:   7    -0.454938501650E+03    0.23442E-03   -0.23757E-04 12240   0.985E-02    0.200E-02
DAV:   8    -0.454938386940E+03    0.11471E-03   -0.93129E-05 10170   0.676E-02    0.221E-02
DAV:   9    -0.454938354385E+03    0.32555E-04   -0.79267E-05  9510   0.494E-02    0.929E-03
DAV:  10    -0.454938357656E+03   -0.32710E-05   -0.32595E-05  6330   0.323E-02
   1 F= -.45493836E+03 E0= -.45493836E+03  d E =-.224141E-11

S8, as DFT relaxed it:
P1; a 7.626, b 10.356, c 10.776, α 61.5, β 79.9, γ 89.1
K 0.510 0.243 0.408
K 0.449 0.737 0.636
K 0.470 0.626 0.238
Na 0.816 0.976 0.298
Na 0.795 0.722 0.935
Na 0.768 0.050 0.935
Na 0.587 0.392 0.854
Na 0.289 0.261 0.134
Na 0.948 0.686 0.655
Na 0.986 0.396 0.310
Li 0.109 0.350 0.896
Li 0.173 0.013 0.048
Li 0.780 0.285 0.625
Li 0.014 0.776 0.139
Li 0.123 0.052 0.719
Li 0.383 0.192 0.803
Li 0.435 0.889 0.894
Li 0.172 0.789 0.350
Si 0.165 0.016 0.431
Si 0.774 0.987 0.613
Si 0.783 0.588 0.455
Si 0.180 0.578 0.970
Si 0.808 0.375 0.067
Si 0.129 0.421 0.575
O 0.028 0.431 0.033
O 0.939 0.464 0.507
O 0.957 0.959 0.522
F 0.380 0.063 0.335
F 0.347 0.714 0.907
F 0.627 0.713 0.400
F 0.310 0.359 0.655
F 0.585 0.317 0.093
F 0.580 0.010 0.705
F 0.773 0.520 0.906
F 0.223 0.377 0.447
F 0.706 0.560 0.626
F 0.259 0.494 0.127
F 0.243 0.022 0.569
F 0.723 0.800 0.719
F 0.328 0.493 0.895
F 0.736 0.476 0.152
F 0.637 0.451 0.479
F 0.651 0.988 0.494
F 0.213 0.835 0.492
F 0.235 0.592 0.474
F 0.252 0.016 0.861
F 0.269 0.207 0.963
F 0.607 0.845 0.002
F 0.930 0.955 0.097
F 0.230 0.817 0.170
F 0.621 0.223 0.792
F 0.924 0.734 0.424
F 0.043 0.674 0.034
F 0.857 0.271 0.981
F 0.031 0.240 0.687
F 0.137 0.198 0.353
F 0.882 0.981 0.747
F 0.053 0.463 0.710
F 0.850 0.628 0.280
F 0.819 0.228 0.227
F 0.808 0.177 0.523
F 0.114 0.012 0.281
F 0.111 0.675 0.810
K has 8 to 11 F at 2.46–3.09 Å; Na has 4 to 8 O/F at 2.15–2.75 Å; Li has 4 or 5 O/F at 1.80–2.14 Å; Si has 6 O/F at 1.66–1.76 Å.

The relaxation of S8 on the coarser k-mesh, printed by the script:
step   energy/eV  volume/Å³  force/(eV/Å)  pressure/GPa  cycles
   1  -454.85131    742.326        0.3862         0.876      10
   2  -454.85544    727.575        0.3988         1.716      13
   3  -454.94054    733.598        0.0417        -0.042      14
   4  -454.93555    734.523        0.0502        -0.135      13
   5   -454.9439    733.786        0.0137        -0.115      11

VASP's OSZICAR for S8, on the final 3×3×3 k-mesh:
       N       E                     dE             d eps       ncg     rms          rms(c)
DAV:   1    -0.455054029238E+03   -0.45505E+03   -0.96927E+00  9960   0.152E+01    0.537E+00
DAV:   2    -0.454968730221E+03    0.85299E-01   -0.81280E-01 11235   0.555E+00    0.444E+00
DAV:   3    -0.454946965066E+03    0.21765E-01   -0.15886E-01 11640   0.193E+00    0.199E+00
DAV:   4    -0.454944749451E+03    0.22156E-02   -0.17284E-02 12525   0.791E-01    0.411E-01
DAV:   5    -0.454944434373E+03    0.31508E-03   -0.41248E-03 12315   0.274E-01    0.160E-01
DAV:   6    -0.454944106731E+03    0.32764E-03   -0.62604E-04 11955   0.124E-01    0.910E-02
DAV:   7    -0.454943895680E+03    0.21105E-03   -0.16724E-04 10890   0.899E-02    0.202E-02
DAV:   8    -0.454943763901E+03    0.13178E-03   -0.55022E-05  8445   0.850E-02    0.235E-02
DAV:   9    -0.454943746125E+03    0.17776E-04   -0.14682E-04 11700   0.532E-02
   1 F= -.45494375E+03 E0= -.45494375E+03  d E =-.121661E-36

S9, as DFT relaxed it:
P1; a 7.447, b 10.488, c 10.721, α 118.2, β 97.7, γ 92.0
K 0.515 0.355 0.601
K 0.715 0.757 0.764
K 0.467 0.644 0.382
Na 0.152 0.298 0.263
Na 0.694 0.347 0.061
Na 0.460 0.087 0.730
Na 0.585 0.769 0.134
Na 0.284 0.596 0.874
Na 0.960 0.647 0.333
Na 0.984 0.289 0.670
Li 0.105 0.755 0.112
Li 0.149 0.933 0.970
Li 0.811 0.092 0.339
Li 0.996 0.096 0.882
Li 0.395 0.013 0.200
Li 0.372 0.147 0.002
Li 0.742 0.068 0.070
Li 0.127 0.871 0.649
Si 0.167 0.573 0.577
Si 0.778 0.399 0.387
Si 0.773 0.969 0.540
Si 0.189 0.440 0.034
Si 0.814 0.548 0.940
Si 0.133 0.012 0.422
O 0.036 0.538 0.996
O 0.927 0.036 0.477
O 0.990 0.486 0.442
F 0.362 0.661 0.708
F 0.361 0.348 0.070
F 0.617 0.902 0.608
F 0.331 0.988 0.353
F 0.590 0.578 0.895
F 0.568 0.305 0.319
F 0.758 0.581 0.103
F 0.219 0.185 0.542
F 0.659 0.852 0.372
F 0.235 0.361 0.862
F 0.312 0.468 0.470
F 0.722 0.489 0.290
F 0.356 0.584 0.091
F 0.737 0.368 0.870
F 0.639 0.103 0.563
F 0.692 0.526 0.526
F 0.207 0.699 0.520
F 0.226 0.961 0.545
F 0.270 0.107 0.121
F 0.277 0.822 0.044
F 0.592 0.118 0.948
F 0.917 0.986 0.958
F 0.214 0.014 0.834
F 0.638 0.995 0.177
F 0.895 0.830 0.535
F 0.036 0.295 0.994
F 0.865 0.733 0.008
F 0.050 0.061 0.295
F 0.150 0.462 0.650
F 0.845 0.261 0.229
F 0.066 0.829 0.299
F 0.882 0.077 0.715
F 0.846 0.514 0.776
F 0.819 0.294 0.469
F 0.051 0.700 0.698
F 0.158 0.506 0.208
K has 8 or 10 F at 2.51–3.06 Å; Na has 5 to 7 O/F at 2.16–2.61 Å; Li has 4 or 5 O/F at 1.76–2.18 Å; Si has 6 O/F at 1.67–1.78 Å.

The relaxation of S9 on the coarser k-mesh, printed by the script:
step   energy/eV  volume/Å³  force/(eV/Å)  pressure/GPa  cycles
   1  -454.83781    739.355        0.4049         0.878      11
   2  -454.84989    724.661        0.4158         1.684      12
   3  -454.93516    728.453        0.0506         -0.03      11
   4  -454.93283    729.867        0.0347        -0.214      10
   5  -454.93996    728.096        0.0218        -0.099      11
   6  -454.93578    724.252        0.0539         0.156      12
   7  -454.94118    726.466        0.0188         0.073      14

VASP's OSZICAR for S9, on the final 3×3×3 k-mesh:
       N       E                     dE             d eps       ncg     rms          rms(c)
DAV:   1    -0.455061170687E+03   -0.45506E+03   -0.97536E+00 10365   0.148E+01    0.542E+00
DAV:   2    -0.454965528490E+03    0.95642E-01   -0.83016E-01 11040   0.548E+00    0.445E+00
DAV:   3    -0.454944332238E+03    0.21196E-01   -0.16894E-01 11880   0.187E+00    0.194E+00
DAV:   4    -0.454941779329E+03    0.25529E-02   -0.17934E-02 12690   0.805E-01    0.449E-01
DAV:   5    -0.454940952981E+03    0.82635E-03   -0.40043E-03 12225   0.279E-01    0.151E-01
DAV:   6    -0.454940546596E+03    0.40638E-03   -0.73497E-04 12270   0.140E-01    0.994E-02
DAV:   7    -0.454940281771E+03    0.26483E-03   -0.21273E-04 11550   0.979E-02    0.216E-02
DAV:   8    -0.454940115757E+03    0.16601E-03   -0.85554E-05  9435   0.873E-02    0.251E-02
DAV:   9    -0.454940094188E+03    0.21570E-04   -0.14641E-04 11040   0.528E-02    0.171E-02
DAV:  10    -0.454940104930E+03   -0.10743E-04   -0.31550E-05  6135   0.327E-02
   1 F= -.45494010E+03 E0= -.45494010E+03  d E =-.140275E-24

S11, as DFT relaxed it:
P1; a 7.439, b 10.558, c 10.716, α 117.9, β 96.2, γ 93.9
K 0.504 0.366 0.607
K 0.723 0.746 0.763
K 0.477 0.638 0.371
Na 0.748 0.085 0.340
Na 0.151 0.305 0.270
Na 0.504 0.100 0.744
Na 0.558 0.769 0.131
Na 0.257 0.617 0.867
Na 0.952 0.633 0.326
Na 0.993 0.286 0.662
Li 0.095 0.737 0.122
Li 0.056 0.958 0.063
Li 0.006 0.086 0.877
Li 0.626 0.368 0.063
Li 0.370 0.003 0.163
Li 0.349 0.156 0.994
Li 0.720 0.087 0.066
Li 0.153 0.890 0.634
Si 0.167 0.577 0.572
Si 0.781 0.391 0.389
Si 0.785 0.966 0.540
Si 0.167 0.445 0.038
Si 0.783 0.543 0.954
Si 0.141 0.008 0.409
O 0.989 0.532 0.029
O 0.950 0.037 0.487
O 0.989 0.486 0.438
F 0.363 0.667 0.701
F 0.362 0.367 0.057
F 0.615 0.895 0.596
F 0.333 0.984 0.327
F 0.572 0.577 0.894
F 0.571 0.287 0.330
F 0.696 0.578 0.110
F 0.209 0.188 0.489
F 0.679 0.854 0.366
F 0.198 0.392 0.867
F 0.315 0.477 0.465
F 0.721 0.449 0.264
F 0.313 0.605 0.095
F 0.691 0.367 0.887
F 0.652 0.098 0.552
F 0.685 0.528 0.511
F 0.207 0.704 0.515
F 0.263 0.992 0.544
F 0.238 0.112 0.112
F 0.221 0.825 0.041
F 0.588 0.169 0.978
F 0.885 0.991 0.954
F 0.229 0.040 0.813
F 0.597 0.971 0.125
F 0.903 0.832 0.538
F 0.042 0.286 0.993
F 0.846 0.727 0.024
F 0.027 0.012 0.260
F 0.156 0.462 0.642
F 0.854 0.241 0.252
F 0.086 0.822 0.316
F 0.870 0.077 0.717
F 0.845 0.506 0.796
F 0.818 0.318 0.500
F 0.048 0.690 0.693
F 0.162 0.494 0.214
K has 8 or 9 F at 2.54–2.97 Å; Na has 5 to 7 O/F at 2.15–2.68 Å; Li has 4 or 5 O/F at 1.79–2.16 Å; Si has 6 O/F at 1.68–1.76 Å.

The relaxation of S11 on the coarser k-mesh, printed by the script:
step   energy/eV  volume/Å³  force/(eV/Å)  pressure/GPa  cycles
   1   -454.8302    741.829        0.4037         0.896      10
   2  -454.83504    727.089        0.4111         1.741      12
   3  -454.91955    732.925         0.067        -0.034      14
   4  -454.91595    733.606        0.0774        -0.145      11
   5  -454.92392    732.513        0.0386         0.023      15

VASP's OSZICAR for S11, on the final 3×3×3 k-mesh:
       N       E                     dE             d eps       ncg     rms          rms(c)
DAV:   1    -0.455043197918E+03   -0.45504E+03   -0.97793E+00 10290   0.149E+01    0.548E+00
DAV:   2    -0.454948885382E+03    0.94313E-01   -0.79645E-01 11175   0.545E+00    0.448E+00
DAV:   3    -0.454928116357E+03    0.20769E-01   -0.17538E-01 11760   0.189E+00    0.183E+00
DAV:   4    -0.454925632497E+03    0.24839E-02   -0.19395E-02 12645   0.770E-01    0.428E-01
DAV:   5    -0.454924888542E+03    0.74396E-03   -0.31346E-03 12270   0.256E-01    0.140E-01
DAV:   6    -0.454924541455E+03    0.34709E-03   -0.66185E-04 12690   0.134E-01    0.105E-01
DAV:   7    -0.454924274277E+03    0.26718E-03   -0.22436E-04 11280   0.936E-02    0.207E-02
DAV:   8    -0.454924130343E+03    0.14393E-03   -0.11103E-04  9705   0.813E-02    0.263E-02
DAV:   9    -0.454924107920E+03    0.22424E-04   -0.13684E-04 10590   0.514E-02    0.127E-02
DAV:  10    -0.454924113904E+03   -0.59840E-05   -0.23441E-05  6135   0.268E-02
   1 F= -.45492411E+03 E0= -.45492411E+03  d E =-.156249E-27

S12, as DFT relaxed it:
P1; a 7.355, b 10.478, c 10.764, α 116.7, β 96.7, γ 93.9
K 0.501 0.357 0.607
K 0.732 0.758 0.758
K 0.973 0.285 0.692
Na 0.478 0.638 0.397
Na 0.149 0.299 0.260
Na 0.663 0.364 0.064
Na 0.470 0.061 0.726
Na 0.576 0.774 0.139
Na 0.269 0.626 0.863
Na 0.953 0.636 0.322
Li 0.152 0.733 0.130
Li 0.073 0.944 0.065
Li 0.802 0.089 0.339
Li 0.000 0.082 0.873
Li 0.401 0.023 0.197
Li 0.349 0.137 0.988
Li 0.725 0.082 0.071
Li 0.127 0.866 0.636
Si 0.172 0.574 0.560
Si 0.770 0.398 0.385
Si 0.760 0.942 0.526
Si 0.190 0.442 0.031
Si 0.823 0.568 0.948
Si 0.125 0.004 0.410
O 0.041 0.539 0.990
O 0.913 0.015 0.462
O 0.985 0.488 0.435
F 0.374 0.664 0.684
F 0.352 0.349 0.073
F 0.597 0.867 0.590
F 0.328 0.994 0.345
F 0.604 0.614 0.912
F 0.557 0.298 0.323
F 0.765 0.595 0.108
F 0.192 0.183 0.507
F 0.638 0.828 0.364
F 0.288 0.408 0.885
F 0.315 0.471 0.454
F 0.697 0.494 0.297
F 0.345 0.599 0.131
F 0.723 0.392 0.876
F 0.629 0.078 0.555
F 0.689 0.517 0.527
F 0.215 0.697 0.496
F 0.227 0.974 0.543
F 0.250 0.105 0.117
F 0.283 0.829 0.060
F 0.583 0.132 0.952
F 0.899 0.995 0.966
F 0.217 0.020 0.812
F 0.639 0.999 0.177
F 0.886 0.809 0.520
F 0.045 0.283 0.944
F 0.901 0.750 0.020
F 0.029 0.032 0.269
F 0.159 0.467 0.640
F 0.833 0.271 0.226
F 0.076 0.820 0.302
F 0.865 0.041 0.700
F 0.854 0.542 0.787
F 0.819 0.288 0.461
F 0.062 0.700 0.680
F 0.110 0.470 0.182
K has 8 to 11 O/F at 2.58–3.07 Å; Na has 5 to 7 O/F at 2.17–2.75 Å; Li has 4 or 5 O/F at 1.78–2.15 Å; Si has 6 O/F at 1.68–1.77 Å.

The relaxation of S12 on the coarser k-mesh, printed by the script:
step   energy/eV  volume/Å³  force/(eV/Å)  pressure/GPa  cycles
   1  -454.82168    738.477        0.4007         0.895      10
   2  -454.82941    723.803         0.414         1.725      12
   3  -454.91243    729.426        0.0526        -0.028      14
   4  -454.90932    729.808        0.0743        -0.127      11
   5  -454.91757    729.161        0.0187        -0.045      12

VASP's OSZICAR for S12, on the final 3×3×3 k-mesh:
       N       E                     dE             d eps       ncg     rms          rms(c)
DAV:   1    -0.455019712371E+03   -0.45502E+03   -0.96392E+00 10395   0.154E+01    0.532E+00
DAV:   2    -0.454947088251E+03    0.72624E-01   -0.98775E-01 10905   0.637E+00    0.446E+00
DAV:   3    -0.454921811939E+03    0.25276E-01   -0.16676E-01 12270   0.209E+00    0.194E+00
DAV:   4    -0.454918279470E+03    0.35325E-02   -0.20821E-02 12630   0.833E-01    0.424E-01
DAV:   5    -0.454917185471E+03    0.10940E-02   -0.60022E-03 12360   0.361E-01    0.143E-01
DAV:   6    -0.454916608820E+03    0.57665E-03   -0.86906E-04 11790   0.149E-01    0.950E-02
DAV:   7    -0.454916237436E+03    0.37138E-03   -0.25976E-04 12720   0.117E-01    0.234E-02
DAV:   8    -0.454916031959E+03    0.20548E-03   -0.20729E-04 11685   0.133E-01    0.280E-02
DAV:   9    -0.454916030408E+03    0.15511E-05   -0.27937E-04 11745   0.690E-02    0.144E-02
DAV:  10    -0.454916032771E+03   -0.23624E-05   -0.29282E-05  6180   0.361E-02
   1 F= -.45491603E+03 E0= -.45491603E+03  d E =-.548266E-26

S21, as DFT relaxed it:
P1; a 7.495, b 10.540, c 10.774, α 118.5, β 91.2, γ 97.5
K 0.493 0.416 0.665
K 0.265 0.243 0.257
K 0.550 0.666 0.360
Na 0.837 0.742 0.688
Na 0.224 0.957 0.666
Na 0.544 0.231 0.893
Na 0.206 0.839 0.191
Na 0.677 0.103 0.386
Na 0.054 0.665 0.356
Na 0.988 0.329 0.709
Li 0.744 0.164 0.165
Li 0.889 0.918 0.040
Li 0.212 0.634 0.901
Li 0.980 0.135 0.941
Li 0.582 0.821 0.019
Li 0.237 0.923 0.928
Li 0.546 0.886 0.797
Li 0.845 0.394 0.123
Si 0.823 0.426 0.429
Si 0.207 0.617 0.606
Si 0.221 0.456 0.029
Si 0.829 0.986 0.604
Si 0.183 0.077 0.475
Si 0.868 0.593 0.999
O 0.011 0.074 0.573
O 0.059 0.514 0.964
O 0.001 0.556 0.518
F 0.630 0.292 0.327
F 0.647 0.896 0.646
F 0.388 0.396 0.090
F 0.988 0.746 0.997
F 0.366 0.079 0.374
F 0.414 0.691 0.706
F 0.209 0.898 0.422
F 0.804 0.516 0.824
F 0.308 0.632 0.157
F 0.751 0.146 0.708
F 0.675 0.532 0.527
F 0.269 0.722 0.528
F 0.695 0.950 0.460
F 0.344 0.133 0.616
F 0.358 0.466 0.909
F 0.306 0.483 0.485
F 0.795 0.492 0.309
F 0.742 0.449 0.006
F 0.717 0.845 0.887
F 0.711 0.994 0.162
F 0.395 0.021 0.863
F 0.075 0.040 0.028
F 0.773 0.201 0.021
F 0.342 0.820 0.002
F 0.093 0.443 0.156
F 0.945 0.997 0.752
F 0.049 0.020 0.322
F 0.684 0.678 0.035
F 0.817 0.340 0.529
F 0.130 0.770 0.742
F 0.925 0.677 0.178
F 0.138 0.276 0.914
F 0.181 0.253 0.520
F 0.167 0.530 0.706
F 0.939 0.301 0.308
F 0.891 0.815 0.512
K has 7 to 9 F at 2.52–3.01 Å; Na has 5 or 7 O/F at 2.13–2.59 Å; Li has 4 O/F at 1.77–2.17 Å; Si has 6 O/F at 1.67–1.79 Å.

The relaxation of S21 on the coarser k-mesh, printed by the script:
step   energy/eV  volume/Å³  force/(eV/Å)  pressure/GPa  cycles
   1  -454.74667      746.6        0.3901         0.913      10
   2  -454.75162    731.765        0.3892         1.702      13
   3  -454.83618    737.463         0.055        -0.035      14
   4  -454.83029    738.637        0.0536        -0.116      13
   5   -454.8402    738.065        0.0194        -0.022      13

VASP's OSZICAR for S21, on the final 3×3×3 k-mesh:
       N       E                     dE             d eps       ncg     rms          rms(c)
DAV:   1    -0.454950416921E+03   -0.45495E+03   -0.97479E+00 10380   0.155E+01    0.549E+00
DAV:   2    -0.454871540806E+03    0.78876E-01   -0.96373E-01 11040   0.610E+00    0.450E+00
DAV:   3    -0.454847188692E+03    0.24352E-01   -0.16638E-01 12165   0.204E+00    0.183E+00
DAV:   4    -0.454843312616E+03    0.38761E-02   -0.18762E-02 12390   0.766E-01    0.378E-01
DAV:   5    -0.454842126205E+03    0.11864E-02   -0.38824E-03 12450   0.301E-01    0.155E-01
DAV:   6    -0.454841423086E+03    0.70312E-03   -0.82811E-04 11640   0.144E-01    0.849E-02
DAV:   7    -0.454841044453E+03    0.37863E-03   -0.33345E-04 12375   0.130E-01    0.333E-02
DAV:   8    -0.454840884750E+03    0.15970E-03   -0.21014E-04 11805   0.106E-01    0.343E-02
DAV:   9    -0.454840876148E+03    0.86024E-05   -0.20011E-04 11790   0.625E-02    0.151E-02
DAV:  10    -0.454840882623E+03   -0.64750E-05   -0.25107E-05  6285   0.315E-02
   1 F= -.45484088E+03 E0= -.45484088E+03  d E =-.101383E-13
